# Phonons of LiBr in DFT: Li2Cr2AsBr5

Calculated with VASP (r²SCAN+rVV10) and phonopy.

## The displacements

| Run | Atom | Displacement (Å) | Energy above the undisplaced cell (meV) | Restoring force over displacement (eV/Å²) | Electronic steps |
| --- | --- | --- | --- | --- | --- |
| 1 | Li 1 | −0.0160 −0.0107 −0.0053 | 0.33 | 1.377 | 19 |
| 2 | Br 21 | −0.0160 −0.0107 −0.0053 | 0.62 | 2.878 | 17 |
| 3 | Li 1 | 0.0160 0.0107 0.0053 | 0.32 | 1.258 | 17 |
| 4 | Br 21 | 0.0160 0.0107 0.0053 | 0.62 | 2.877 | 18 |

## The run that the report quotes

```
DAV:  11    -0.412206687512E+03    0.63336E-04   -0.21297E-06   208   0.916E-03    0.127E-02
DAV:  12    -0.412206682110E+03    0.54016E-05   -0.32347E-07   192   0.373E-03    0.981E-03
DAV:  13    -0.412206676648E+03    0.54622E-05   -0.14799E-07   176   0.283E-03    0.611E-03
DAV:  14    -0.412206670831E+03    0.58170E-05   -0.94675E-08   184   0.169E-03    0.284E-03
DAV:  15    -0.412206667386E+03    0.34453E-05   -0.31942E-08   168   0.146E-03    0.897E-04
DAV:  16    -0.412206665860E+03    0.15261E-05   -0.13661E-08   184   0.659E-04    0.325E-04
DAV:  17    -0.412206665660E+03    0.19991E-06   -0.43171E-09   176   0.507E-04
   1 F= -.41220667E+03 E0= -.41220667E+03  d E =-.685275E-11
```

```
  FREE ENERGIE OF THE ION-ELECTRON SYSTEM (eV)
  ---------------------------------------------------
  free  energy   TOTEN  =      -412.20666566 eV

  energy  without entropy=     -412.20666566  energy(sigma->0) =     -412.20666566
 POSITION                                       TOTAL-FORCE (eV/Angst)
 -----------------------------------------------------------------------------------
      2.72281     -8.16844      2.72281        -0.002957      0.000671     -0.001891
      2.72281     -5.44562      5.44562         0.001203      0.000033      0.000076
     -5.44562     -8.16844      5.44562         0.006908      0.000699      0.004108
      5.44562     -8.16844      5.44562         0.003351      0.000437     -0.006047
     -2.72281    -10.89125      5.44562        -0.004850      0.001002     -0.003761
      0.00000     -2.72281      0.00000        -0.001638     -0.003597     -0.000531
     -8.16844     -8.16844      2.72281        -0.002766      0.000500      0.003545
      0.00000    -10.89125      8.16844         0.003861      0.000962     -0.004727
     -5.44562     -8.16844      0.00000        -0.004904     -0.000758     -0.002738
      5.44562     -5.44562      2.72281        -0.010100     -0.001224      0.003785
     -2.72281     -8.16844      2.72281         0.002495     -0.000555     -0.004095
      0.00000    -10.89125      2.72281         0.003298     -0.001279      0.000717
     -0.00000     -8.16844      5.44562        -0.003634     -0.000507      0.005461
     -5.44562     -5.44562      2.72281        -0.000110      0.000029      0.002019
      2.72281     -8.16844      8.16844         0.004985     -0.000736      0.003238
     -2.72281     -5.44562      5.44562        -0.006555     -0.001281     -0.005328
     -8.16844    -10.89125      5.44562        -0.003130     -0.001342     -0.005685
     -2.72281     -5.44562      0.00000        -0.002271      0.001048      0.004846
      0.00000     -8.16844      0.00000        -0.001684     -0.003301     -0.000544
      0.00000     -5.44562      2.72281         0.005033      0.001011      0.002224
     -0.01604     -0.01069     -0.00535         0.045227      0.032272      0.015110
      0.00000     -8.16844      2.72281         0.000979     -0.004042     -0.004538
     -0.00000     -5.44562      5.44562        -0.002765     -0.000381      0.003176
     -5.44562     -5.44562      0.00000        -0.005846     -0.000401     -0.006176
      2.72281     -8.16844      5.44562        -0.000358     -0.000006     -0.000069
     -5.44562    -10.89125      5.44562        -0.001191     -0.000171     -0.000045
     -2.72281     -5.44562      2.72281         0.000144     -0.000161      0.000043
     -2.72281    -13.61406      5.44562         0.001112     -0.001129      0.002322
      0.00000     -5.44562      0.00000         0.000553     -0.001138      0.000222
      0.00000    -13.61406      8.16844        -0.007377     -0.007644      0.000262
      2.72281     -5.44562      2.72281        -0.000803     -0.000151     -0.000001
     -2.72281     -2.72281      0.00000        -0.007631     -0.007945     -0.000139
     -2.72281    -10.89125      2.72281        -0.002753     -0.000388      0.003626
      0.00000     -2.72281      2.72281         0.000697     -0.001092      0.002241
     -0.00000    -10.89125      5.44562         0.000132     -0.000165     -0.000394
     -5.44562     -8.16844      2.72281        -0.000352     -0.000014     -0.000076
     -2.72281     -8.16844      5.44562         0.001434     -0.004104     -0.004576
      0.00000     -8.16844      8.16844        -0.000718      0.002648      0.000580
      2.72281    -10.89125      8.16844        -0.006398     -0.000375     -0.006396
     -2.72281     -8.16844      0.00000        -0.000618      0.002572      0.000155
 -----------------------------------------------------------------------------------
    total drift:                               -0.003288     -0.000086     -0.002851
```

## Frequencies at the wave vectors that the supercell holds, in THz

(−0.350, 0.100, −0.050): 2.20 2.39 3.60 5.85 5.90 10.04

(−0.300, −0.200, 0.100): 2.27 2.40 3.42 5.76 5.78 8.32

(0.500, 0.000, 0.500): 2.28 2.28 3.60 5.71 5.71 6.30

(−0.400, 0.400, −0.200): 2.77 3.01 3.47 5.98 6.00 7.64

(−0.250, 0.500, 0.250): 3.14 3.20 3.20 6.11 6.11 7.11

Further known sources of error: the PAW files or their frozen cores; the phonons' missing dipole–dipole term.
